# A search for the first reaction for F2-1: KEr3Te3Br18Cl4

Its self-consistent runs, the preliminary ones and those for corrections included. Energies and band edges depend on the cutoff and k-points, and different programs and functionals share no zero
| Program | Functional | Cutoff (eV) | Cell | Å³/atom | k-points | Energy (eV) | Pressure (GPa) | Largest force (eV/Å) |
| --- | --- | --- | --- | --- | --- | --- | --- | --- |
| VASP | r2scan+rvv10 (spin, 4f in the core) | 500 | Er2Br6 | 36.681 | 10 | −162.63798 |  | 0.2504 |
| VASP | r2scan+rvv10 (4f in the core) | 600 | Er2Br6 | 33.720 | 7 | −162.73035 | −0.065 | 0.0127 |
| VASP | r2scan+rvv10 (4f in the core) | 600 | Er2Br6 | 33.720 | 27 | −162.73119 | −0.051 | 0.0097 |
| VASP | r2scan+rvv10 (spin) | 500 | Te8Br32 | 38.588 | 3 | −635.62979 |  | 0.2356 |
| VASP | r2scan+rvv10 | 600 | Te8Br32 | 34.014 | 2 | −636.21921 | 0.035 | 0.0080 |
| VASP | r2scan+rvv10 | 600 | Te8Br32 | 34.014 | 8 | −636.24341 | 0.040 | 0.0111 |
| VASP | r2scan+rvv10 (spin) | 500 | K4Te2Br12 | 34.653 | 5 | −260.71910 |  | 0.0195 |
| VASP | r2scan+rvv10 | 600 | K4Te2Br12 | 33.232 | 4 | −260.75642 | 0.010 | 0.0034 |
| VASP | r2scan+rvv10 | 600 | K4Te2Br12 | 33.232 | 14 | −260.78204 | −0.003 | 0.0205 |
| VASP | r2scan+rvv10 (spin, 4f in the core) | 500 | K4Er8Cl28 | 27.837 | 3 | −567.49404 |  | 0.2102 |
| VASP | r2scan+rvv10 (4f in the core) | 600 | K4Er8Cl28 | 26.105 | 3 | −567.82445 | 0.020 | 0.0193 |
| VASP | r2scan+rvv10 (4f in the core) | 600 | K4Er8Cl28 | 26.105 | 11 | −567.82584 | 0.078 | 0.0174 |
| VASP | r2scan+rvv10 (spin) | 500 | Pt12Br36 | 29.059 | 3 | −1098.26162 |  | 0.1588 |
| VASP | r2scan+rvv10 | 600 | Pt12Br36 | 26.927 | 3 | −1098.79748 | −0.001 | 0.0122 |
| VASP | r2scan+rvv10 | 600 | Pt12Br36 | 26.927 | 6 | −1098.77440 | 0.042 | 0.0195 |
| VASP | r2scan+rvv10 (spin, 4f in the core) | 500 | Er2Cl6 | 25.136 | 12 | −123.03185 |  | 0.1630 |
| VASP | r2scan+rvv10 (4f in the core) | 600 | Er2Cl6 | 23.216 | 9 | −123.12076 | −0.037 | 0.0127 |
| VASP | r2scan+rvv10 (4f in the core) | 600 | Er2Cl6 | 23.135 | 10 | −123.12395 | 0.005 | 0.0018 |
| VASP | r2scan+rvv10 (4f in the core) | 600 | Er2Cl6 | 23.135 | 28 | −123.12398 | 0.117 | 0.0010 |
| VASP | r2scan+rvv10 (spin) | 500 | K2Pt1Br6 | 31.068 | 3 | −156.05858 |  | 0.0122 |
| VASP | r2scan+rvv10 | 600 | K2Pt1Br6 | 29.718 | 3 | −156.09508 | 0.052 | 0.0020 |
| VASP | r2scan+rvv10 | 600 | K2Pt1Br6 | 29.718 | 8 | −156.10377 | 0.058 | 0.0077 |
| VASP | r2scan+rvv10 (spin) | 500 | Br4Pt4Te4 | 27.947 | 7 | −362.40109 |  | 0.2251 |
| VASP | r2scan+rvv10 (spin) | 600 | Br4Pt4Te4 | 26.873 | 8 | −362.73034 | 0.007 | 0.0126 |
| VASP | r2scan+rvv10 (spin) | 600 | Br4Pt4Te4 | 26.874 | 8 | −362.73042 | −0.027 | 0.0094 |
| VASP | r2scan+rvv10 (spin) | 500 | Br4Pt4Te4 | 26.873 | 15 | −362.67469 |  | 0.0840 |
| VASP | r2scan+rvv10 | 500 | Br4Pt4Te4 | 26.873 | 15 | −362.67469 |  | 0.0842 |
| VASP | r2scan+rvv10 (spin) | 500 | Br4Pt4Te4 | 26.873 | 15 | −362.67469 |  | 0.0839 |
| VASP | r2scan+rvv10 (spin) | 500 | Br4Pt4Te4 | 26.873 | 20 | −362.67469 |  | 0.0842 |
| VASP | r2scan+rvv10 (spin) | 500 | Br8Pt8Te8 | 26.873 | 9 | −725.34968 |  | 0.0839 |
| VASP | r2scan+rvv10 | 600 | Br4Pt4Te4 | 26.873 | 26 | −362.71367 | −0.036 | 0.0742 |
| VASP | r2scan+rvv10 (spin) | 500 | Te8Br32 | 38.497 | 3 | −635.52437 |  | 0.1751 |
| VASP | r2scan+rvv10 | 600 | Te8Br32 | 33.785 | 3 | −636.17163 | 0.033 | 0.0185 |
| VASP | r2scan+rvv10 | 600 | Te8Br32 | 33.849 | 3 | −636.17417 | −0.003 | 0.0066 |
| VASP | r2scan+rvv10 | 600 | Te8Br32 | 33.849 | 8 | −636.21230 | 0.003 | 0.0290 |
| VASP | r2scan+rvv10 (spin, 4f in the core) | 500 | Br2Cl4Er2 | 35.905 | 10 | −136.10781 |  | 0.0466 |
| VASP | r2scan+rvv10 (4f in the core) | 600 | Br2Cl4Er2 | 30.616 | 8 | −136.28918 | −0.021 | 0.0071 |
| VASP | r2scan+rvv10 (4f in the core) | 600 | Br2Cl4Er2 | 30.541 | 8 | −136.28921 | 0.001 | 0.0014 |
| VASP | r2scan+rvv10 (4f in the core) | 600 | Br2Cl4Er2 | 30.541 | 33 | −136.29337 | 0.042 | 0.0030 |
| VASP | r2scan+rvv10 (spin) | 500 | K4Pt2Br12 | 30.951 | 4 | −312.19462 |  | 0.0358 |
| VASP | r2scan+rvv10 | 600 | K4Pt2Br12 | 29.545 | 4 | −312.28556 | −0.033 | 0.0090 |
| VASP | r2scan+rvv10 | 600 | K4Pt2Br12 | 29.545 | 9 | −312.28821 | −0.029 | 0.0105 |
| VASP | r2scan+rvv10 (spin) | 500 | Te4Pt2Br2 | 28.403 | 12 | −232.67182 |  | 0.1391 |
| VASP | r2scan+rvv10 | 600 | Te4Pt2Br2 | 27.551 | 12 | −232.70819 | 0.026 | 0.0085 |
| VASP | r2scan+rvv10 | 600 | Te4Pt2Br2 | 27.543 | 18 | −232.73726 | 0.022 | 0.0113 |
| VASP | r2scan+rvv10 (spin) | 500 | Te4Pt2Br2 | 27.543 | 35 | −232.71540 |  | 0.0236 |
| VASP | r2scan+rvv10 | 500 | Te4Pt2Br2 | 27.543 | 35 | −232.71540 |  | 0.0233 |
| VASP | r2scan+rvv10 | 600 | Te4Pt2Br2 | 27.543 | 58 | −232.72853 | 0.065 | 0.0226 |
| VASP | r2scan+rvv10 (spin) | 500 | Br4Pt2Te2 | 29.492 | 13 | −208.01528 |  | 0.1927 |
| VASP | r2scan+rvv10 | 600 | Br4Pt2Te2 | 26.957 | 10 | −208.13379 | 0.020 | 0.0170 |
| VASP | r2scan+rvv10 | 600 | Br4Pt2Te2 | 27.113 | 13 | −208.12397 | −0.010 | 0.0082 |
| VASP | r2scan+rvv10 | 600 | Br4Pt2Te2 | 27.113 | 68 | −208.14052 | −0.031 | 0.0244 |
| VASP | r2scan+rvv10 | 600 | Br4Pt2Te2 | 27.113 | 58 | −208.14073 | −0.029 | 0.0245 |
| VASP | r2scan+rvv10 (spin) | 500 | Te4Pt2Br1 | 26.554 | 8 | −219.25010 |  | 0.1697 |
| VASP | r2scan+rvv10 | 600 | Te4Pt2Br1 | 25.885 | 8 | −219.29428 | 0.021 | 0.0151 |
| VASP | r2scan+rvv10 (spin) | 500 | Te4Pt2Br1 | 25.885 | 20 | −219.31493 |  | 0.1240 |
| VASP | r2scan+rvv10 | 500 | Te4Pt2Br1 | 25.885 | 20 | −219.31493 |  | 0.1241 |
| VASP | r2scan+rvv10 | 600 | Te4Pt2Br1 | 25.885 | 30 | −219.33321 | −0.002 | 0.1332 |
